# The linear electro-optic effect: Na2Li2TiSiF12, polymorph F3

The nominal charges in Na2Li2TiSiF12 are Na +1, Li +1, Ti +4, Si +4 and F -1.

Settings, polymorph F3 of Na2Li2TiSiF12
Our DFT code, 500 eV, 0 K, no spin or spin–orbit coupling; structure and forces: r²SCAN+rVV10; field response: r²SCAN
share of the polymorph at 300 K that each stands for: ordering S20 (P2), 72%
error bars cover: the program's bounds on its tensors, and the tests of the frequencies; never the functional's error or temperature
not calculated: the part from strain, the light's dispersion

Electro-optic tensor r at zero strain (pm/V), ordering S20 (P2)
    x      y      z
xx  0.00   -0.02  0.00
yy  0.00   -0.39  0.00
zz  0.00   0.50   0.00
yz  0.04   0.00   0.52
xz  0.00   0.16   0.00
xy  -0.01  0.00   -0.15
largest entry: r₄₃ = 0.52 ± 0.10; electrons 0.18, ions 0.34
mode that gives most: 172 cm⁻¹ (B), 0.31
